# Thermoelectric transport: CsRbZn3AuH9, polymorph S148

The nominal charges in CsRbZn3AuH9 are Cs +1, Rb +1, Zn +2, Au +1 and H -1.

Seebeck coefficient from the bands alone at 300 K, by net doping, for S148 with a gap of 1.40 eV, in μV/K (VASP, r²SCAN without spin–orbit coupling; BoltzTraP2; ± is the largest change with a tenth of the k-points left out)
| State | Carriers | 10¹⁸ per cm³ | 10¹⁹ | 10²⁰ | 10¹⁹, with the rate following the density of states |
| --- | --- | --- | --- | --- | --- |
| S148 | holes | +520 | +323 ± 1 | +135 | +290 |
| S148 | electrons | −534 | −336 ± 1 | −144 | −313 |

No power factor or zT
Neither is given for holes and electrons, since their scattering wasn't calculated.
